# Phonons of F1-1 in DFT: Ti6Sn2PbBr36

Calculated with VASP (r²SCAN+rVV10) and phonopy.

## The displacements

| Run | Atom | Displacement (Å) | Energy above the undisplaced cell (meV) | Restoring force over displacement (eV/Å²) | Electronic steps |
| --- | --- | --- | --- | --- | --- |
| 1 | Ti 1 | 0.0200 0.0000 0.0000 | 3.93 | 19.558 | 12 |
| 2 | Ti 1 | −0.0084 0.0128 0.0128 | 3.89 | 18.886 | 13 |
| 3 | Ti 1 | 0.0084 −0.0128 0.0128 | 3.74 | 18.768 | 12 |
| 4 | Ti 3 | −0.0084 0.0128 0.0128 | 3.90 | 18.924 | 10 |
| 5 | Ti 3 | 0.0200 0.0000 0.0000 | 3.93 | 19.472 | 12 |
| 6 | Br 7 | 0.0200 0.0000 0.0000 | 1.11 | 5.472 | 12 |
| 7 | Br 7 | −0.0084 0.0128 0.0128 | 0.46 | 1.977 | 12 |
| 8 | Br 7 | 0.0084 −0.0128 0.0128 | 2.67 | 13.421 | 12 |
| 9 | Br 8 | 0.0200 0.0000 0.0000 | 1.11 | 5.348 | 13 |
| 10 | Br 8 | −0.0084 0.0128 0.0128 | 0.87 | 4.051 | 13 |
| 11 | Br 8 | 0.0084 −0.0128 0.0128 | 0.37 | 1.893 | 13 |
| 12 | Br 9 | 0.0200 0.0000 0.0000 | 1.04 | 4.935 | 12 |
| 13 | Br 9 | −0.0084 0.0128 0.0128 | 2.22 | 11.285 | 12 |
| 14 | Br 9 | 0.0084 −0.0128 0.0128 | 0.41 | 1.816 | 13 |
| 15 | Br 11 | 0.0200 0.0000 0.0000 | 0.95 | 5.117 | 12 |
| 16 | Br 11 | −0.0084 0.0128 0.0128 | 0.46 | 1.898 | 13 |
| 17 | Br 11 | 0.0084 −0.0128 0.0128 | 2.60 | 13.476 | 12 |
| 18 | Br 12 | 0.0200 0.0000 0.0000 | 1.10 | 5.317 | 12 |
| 19 | Br 12 | −0.0084 0.0128 0.0128 | 2.68 | 13.520 | 13 |
| 20 | Br 12 | 0.0084 −0.0128 0.0128 | 0.48 | 1.977 | 13 |
| 21 | Br 13 | 0.0200 0.0000 0.0000 | 0.96 | 5.093 | 13 |
| 22 | Br 13 | −0.0084 0.0128 0.0128 | 0.42 | 1.949 | 13 |
| 23 | Br 13 | 0.0084 −0.0128 0.0128 | 0.91 | 4.397 | 13 |
| 24 | Br 14 | 0.0200 0.0000 0.0000 | 0.61 | 3.983 | 13 |
| 25 | Br 14 | −0.0084 0.0128 0.0128 | 0.40 | 1.406 | 13 |
| 26 | Br 14 | 0.0084 −0.0128 0.0128 | 0.85 | 3.230 | 13 |
| 27 | Br 15 | 0.0200 0.0000 0.0000 | 1.02 | 4.956 | 13 |
| 28 | Br 15 | −0.0084 0.0128 0.0128 | 0.87 | 3.885 | 12 |
| 29 | Br 15 | 0.0084 −0.0128 0.0128 | 0.37 | 1.704 | 13 |
| 30 | Br 22 | 0.0200 0.0000 0.0000 | 1.08 | 5.017 | 12 |
| 31 | Br 22 | −0.0084 0.0128 0.0128 | 0.91 | 4.325 | 13 |
| 32 | Br 22 | 0.0084 −0.0128 0.0128 | 0.41 | 1.913 | 13 |
| 33 | Sn 43 | −0.0084 0.0128 0.0128 | 3.23 | 16.233 | 12 |
| 34 | Sn 43 | 0.0200 0.0000 0.0000 | 3.22 | 15.967 | 13 |
| 35 | Pb 45 | −0.0084 0.0128 0.0128 | 2.68 | 13.371 | 12 |
| 36 | Ti 1 | −0.0200 0.0000 0.0000 | 3.95 | 19.552 | 12 |
| 37 | Ti 1 | 0.0084 −0.0128 −0.0128 | 3.96 | 20.073 | 13 |
| 38 | Ti 1 | −0.0084 0.0128 −0.0128 | 4.06 | 19.960 | 13 |
| 39 | Ti 3 | 0.0084 −0.0128 −0.0128 | 3.97 | 20.101 | 12 |
| 40 | Br 7 | −0.0200 0.0000 0.0000 | 1.10 | 5.320 | 13 |
| 41 | Br 7 | 0.0084 −0.0128 −0.0128 | 0.37 | 1.899 | 12 |
| 42 | Br 7 | −0.0084 0.0128 −0.0128 | 2.57 | 12.458 | 13 |
| 43 | Br 8 | −0.0200 0.0000 0.0000 | 1.11 | 5.449 | 13 |
| 44 | Br 8 | 0.0084 −0.0128 −0.0128 | 0.81 | 4.056 | 12 |
| 45 | Br 8 | −0.0084 0.0128 −0.0128 | 0.44 | 1.888 | 13 |
| 46 | Br 9 | −0.0200 0.0000 0.0000 | 0.96 | 4.805 | 13 |
| 47 | Br 9 | 0.0084 −0.0128 −0.0128 | 2.54 | 12.269 | 13 |
| 48 | Br 9 | −0.0084 0.0128 −0.0128 | 0.37 | 1.830 | 13 |
| 49 | Br 11 | −0.0200 0.0000 0.0000 | 1.13 | 5.052 | 12 |
| 50 | Br 11 | 0.0084 −0.0128 −0.0128 | 0.33 | 1.819 | 12 |
| 51 | Br 11 | −0.0084 0.0128 −0.0128 | 2.63 | 12.419 | 12 |
| 52 | Br 12 | −0.0200 0.0000 0.0000 | 1.12 | 5.481 | 12 |
| 53 | Br 12 | 0.0084 −0.0128 −0.0128 | 2.57 | 12.448 | 12 |
| 54 | Br 12 | −0.0084 0.0128 −0.0128 | 0.35 | 1.922 | 13 |
| 55 | Br 13 | −0.0200 0.0000 0.0000 | 1.11 | 5.021 | 13 |
| 56 | Br 13 | 0.0084 −0.0128 −0.0128 | 0.39 | 1.891 | 12 |
| 57 | Br 13 | −0.0084 0.0128 −0.0128 | 0.89 | 4.400 | 13 |
| 58 | Br 14 | −0.0200 0.0000 0.0000 | 1.05 | 4.096 | 13 |
| 59 | Br 14 | 0.0084 −0.0128 −0.0128 | 0.22 | 1.432 | 13 |
| 60 | Br 14 | −0.0084 0.0128 −0.0128 | 0.50 | 3.213 | 12 |
| 61 | Br 15 | −0.0200 0.0000 0.0000 | 0.98 | 4.807 | 12 |
| 62 | Br 15 | 0.0084 −0.0128 −0.0128 | 0.73 | 3.859 | 13 |
| 63 | Br 15 | −0.0084 0.0128 −0.0128 | 0.37 | 1.761 | 13 |
| 64 | Br 22 | −0.0200 0.0000 0.0000 | 0.99 | 5.100 | 12 |
| 65 | Br 22 | 0.0084 −0.0128 −0.0128 | 0.89 | 4.389 | 12 |
| 66 | Br 22 | −0.0084 0.0128 −0.0128 | 0.40 | 1.893 | 13 |
| 67 | Sn 43 | 0.0084 −0.0128 −0.0128 | 3.11 | 15.255 | 13 |
| 68 | Pb 45 | 0.0084 −0.0128 −0.0128 | 2.57 | 12.586 | 12 |
| 69 | Ti 3 | −0.0200 0.0000 0.0000 | 3.92 | 19.480 | 13 |
| 70 | Sn 43 | −0.0200 0.0000 0.0000 | 3.22 | 15.984 | 13 |

## The run that the report quotes

```
DAV:   6    -0.714076972320E+03    0.92180E-03   -0.10435E-02  7096   0.852E-01    0.141E-01
DAV:   7    -0.714077150256E+03   -0.17794E-03   -0.30108E-03  7032   0.373E-01    0.145E-01
DAV:   8    -0.714076687247E+03    0.46301E-03   -0.81147E-04  7080   0.351E-01    0.343E-02
DAV:   9    -0.714076672000E+03    0.15247E-04   -0.40856E-04  7084   0.717E-02    0.192E-02
DAV:  10    -0.714076670915E+03    0.10847E-05   -0.34563E-05  6672   0.348E-02    0.942E-03
DAV:  11    -0.714076676986E+03   -0.60706E-05   -0.16806E-05  5724   0.183E-02    0.508E-03
DAV:  12    -0.714076676138E+03    0.84814E-06   -0.17235E-06  2928   0.173E-02
   1 F= -.71407668E+03 E0= -.71407668E+03  d E =-.132303E-12
```

```
  FREE ENERGIE OF THE ION-ELECTRON SYSTEM (eV)
  ---------------------------------------------------
  free  energy   TOTEN  =      -714.07667614 eV

  energy  without entropy=     -714.07667614  energy(sigma->0) =     -714.07667614
 POSITION                                       TOTAL-FORCE (eV/Angst)
 -----------------------------------------------------------------------------------
     11.06342     -5.56596      5.60397        -0.390293     -0.005189      0.003494
      0.00192      5.56596      5.60397        -0.001681      0.004326      0.002019
      5.52267      2.80177      8.40442        -0.001953     -0.002978     -0.000158
      5.52267     -2.80177      8.40442         0.004526      0.000131     -0.003105
     11.04726     -5.56596     11.20488        -0.002875     -0.004780     -0.001690
     -0.00192      5.56596     11.20488         0.005460      0.007788     -0.004833
      4.15108      4.15087      7.10275         0.000524     -0.002288     -0.000624
     12.42051     -4.22084      6.90330         0.100319      0.079705      0.079594
     15.13956     -6.94381      6.99681        -0.003852      0.005482      0.007135
      1.37517      4.22084      9.90554        -0.001898      0.003760      0.000780
      4.20523     -1.46743      7.03386         0.003379     -0.001955      0.000101
      1.37756      4.22225      4.30108         0.000461      0.002347     -0.002314
      4.20922      1.46485      4.17119         0.003872      0.002701     -0.000827
      1.48798      1.48439      6.95488         0.010873      0.010529     -0.010371
      9.61397     -1.42468     12.59825        -0.003348     -0.004734     -0.004277
      1.43137     -1.42468      4.21060         0.004077     -0.003081      0.004309
     -1.37755      4.22225     12.50776        -0.001962      0.000534      0.004158
      6.83612      1.46485     12.63765         0.089818     -0.074711     -0.079138
      9.67017     -4.22084      9.90554         0.001377     -0.002502      0.000004
      6.89427      4.15087      9.70610         0.000685     -0.002205      0.001021
      9.55735      1.48439      9.85397        -0.010923      0.011744      0.011143
      1.31833      6.90008      6.97569        -0.001491     -0.002306     -0.000590
     -1.31833      6.90008      9.83316         0.003634     -0.003116      0.001751
      6.84012     -1.46743      9.77498        -0.003733     -0.002027     -0.000426
      9.72701     -6.90008      6.97569         0.092975      0.074518     -0.075566
      6.95111     -6.94381      9.81204         0.002582      0.003722     -0.004194
      9.55735     -1.48439      6.95488        -0.008130     -0.012274     -0.010869
     -4.09423      6.94381      6.99681         0.000759     -0.004038      0.003885
     -1.37517      4.22084      6.90330         0.000400      0.002779      0.000102
      6.84011      1.46743      7.03386        -0.004336      0.002486      0.000999
      9.66777     -4.22225      4.30108         0.096345     -0.078847      0.072037
     12.42289     -4.22225     12.50776         0.000645     -0.002404      0.002265
      9.61397      1.42468      4.21060        -0.001785      0.004384      0.004512
      6.89426     -4.15087      7.10275        -0.002114      0.004413      0.001547
      4.20922     -1.46485     12.63765         0.004222     -0.002267      0.000541
      6.83612     -1.46485      4.17119        -0.005098     -0.003526     -0.002022
      4.20521      1.46743      9.77498         0.005691      0.002514     -0.000888
      1.43137      1.42468     12.59825         0.000320      0.003309     -0.001173
      4.09423      6.94381      9.81204        -0.002027     -0.003606     -0.004392
      1.48798     -1.48439      9.85397         0.011398     -0.011698      0.010836
      4.15107     -4.15087      9.70610        -0.000820      0.001229      0.001405
     12.36367     -6.90008      9.83316        -0.001295      0.002256      0.000897
      0.00000      0.00000      2.81162        -0.001779     -0.000867     -0.001366
      0.00000     -0.00000     13.99723         0.008873     -0.000054     -0.003952
      0.00000      0.00000      8.40442        -0.001822      0.000794     -0.001760
 -----------------------------------------------------------------------------------
    total drift:                                0.000185      0.000346      0.000695
```

## Frequencies at the wave vectors that the supercell holds, in THz

Further known sources of error: the phonons' missing dipole–dipole term.
